# Phonons of Zn3P2O8 in DFT: Zn3BP3O12

Calculated with VASP (r²SCAN+rVV10) and phonopy.

## The displacements

| Run | Atom | Displacement (Å) | Energy above the undisplaced cell (meV) | Restoring force over displacement (eV/Å²) | Electronic steps |
| --- | --- | --- | --- | --- | --- |
| 1 | O 1 | −0.0200 0.0000 −0.0001 | 8.00 | 37.608 | 14 |
| 2 | O 1 | 0.0085 0.0181 0.0001 | 3.13 | 11.685 | 14 |
| 3 | O 1 | 0.0057 0.0000 −0.0192 | 3.51 | 14.524 | 14 |
| 4 | O 4 | −0.0200 0.0000 −0.0001 | 4.39 | 19.908 | 13 |
| 5 | O 4 | 0.0085 0.0181 0.0001 | 1.95 | 6.928 | 14 |
| 6 | O 4 | 0.0057 0.0000 −0.0192 | 6.24 | 27.672 | 14 |
| 7 | O 7 | −0.0200 0.0000 −0.0001 | 2.60 | 9.355 | 14 |
| 8 | O 7 | 0.0085 0.0181 0.0001 | 8.20 | 37.014 | 15 |
| 9 | O 7 | 0.0057 0.0000 −0.0192 | 3.16 | 13.752 | 14 |
| 10 | O 28 | −0.0200 0.0000 −0.0001 | 4.17 | 17.987 | 13 |
| 11 | O 28 | 0.0085 0.0181 0.0001 | 3.99 | 16.000 | 13 |
| 12 | O 28 | 0.0057 0.0000 −0.0192 | 5.56 | 25.583 | 13 |
| 13 | P 49 | −0.0200 0.0000 −0.0001 | 12.39 | 61.182 | 14 |
| 14 | P 49 | 0.0085 0.0181 0.0001 | 14.02 | 66.110 | 13 |
| 15 | P 49 | 0.0057 0.0000 −0.0192 | 12.49 | 59.882 | 13 |
| 16 | Zn 61 | −0.0200 0.0000 −0.0001 | 2.24 | 9.434 | 14 |
| 17 | Zn 61 | 0.0085 0.0181 0.0001 | 3.60 | 14.256 | 14 |
| 18 | Zn 61 | 0.0057 0.0000 −0.0192 | 1.51 | 5.055 | 13 |
| 19 | Zn 64 | 0.0085 0.0181 0.0001 | 2.68 | 11.161 | 13 |
| 20 | Zn 64 | 0.0057 0.0000 −0.0192 | 2.19 | 8.545 | 13 |
| 21 | O 1 | 0.0200 0.0000 0.0001 | 8.64 | 40.506 | 14 |
| 22 | O 1 | −0.0085 −0.0181 −0.0001 | 2.59 | 11.762 | 14 |
| 23 | O 1 | −0.0057 0.0000 0.0192 | 3.40 | 14.892 | 13 |
| 24 | O 4 | 0.0200 0.0000 0.0001 | 4.78 | 20.795 | 13 |
| 25 | O 4 | −0.0085 −0.0181 −0.0001 | 1.85 | 6.903 | 13 |
| 26 | O 4 | −0.0057 0.0000 0.0192 | 5.52 | 25.939 | 13 |
| 27 | O 7 | 0.0200 0.0000 0.0001 | 2.15 | 9.272 | 14 |
| 28 | O 7 | −0.0085 −0.0181 −0.0001 | 7.05 | 34.056 | 14 |
| 29 | O 7 | −0.0057 0.0000 0.0192 | 3.41 | 13.888 | 14 |
| 30 | O 28 | 0.0200 0.0000 0.0001 | 3.93 | 17.341 | 13 |
| 31 | O 28 | −0.0085 −0.0181 −0.0001 | 3.60 | 16.831 | 13 |
| 32 | O 28 | −0.0057 0.0000 0.0192 | 5.80 | 26.100 | 13 |
| 33 | P 49 | 0.0200 0.0000 0.0001 | 12.53 | 58.351 | 13 |
| 34 | P 49 | −0.0085 −0.0181 −0.0001 | 13.40 | 65.881 | 13 |
| 35 | P 49 | −0.0057 0.0000 0.0192 | 12.63 | 60.574 | 15 |
| 36 | Zn 61 | 0.0200 0.0000 0.0001 | 2.56 | 9.168 | 14 |
| 37 | Zn 61 | −0.0085 −0.0181 −0.0001 | 3.06 | 13.469 | 13 |
| 38 | Zn 61 | −0.0057 0.0000 0.0192 | 1.66 | 5.440 | 15 |
| 39 | Zn 64 | −0.0085 −0.0181 −0.0001 | 2.86 | 11.585 | 14 |
| 40 | Zn 64 | −0.0057 0.0000 0.0192 | 2.16 | 8.684 | 13 |

## The run that the report quotes

```
DAV:   7    -0.704363693365E+03    0.48066E-06   -0.12895E-03  9584   0.597E-01    0.420E-02
DAV:   8    -0.704363710418E+03   -0.17053E-04   -0.60962E-04  8504   0.150E-01    0.160E-02
DAV:   9    -0.704363723056E+03   -0.12638E-04   -0.64762E-05  9952   0.925E-02    0.714E-03
DAV:  10    -0.704363696373E+03    0.26683E-04   -0.78711E-06  5200   0.478E-02    0.456E-03
DAV:  11    -0.704363674694E+03    0.21679E-04   -0.17536E-06  4120   0.320E-02    0.180E-03
DAV:  12    -0.704363665436E+03    0.92580E-05   -0.11069E-06  4096   0.123E-02    0.103E-03
DAV:  13    -0.704363663398E+03    0.20383E-05   -0.16390E-06  4072   0.147E-02
   1 F= -.70436366E+03 E0= -.70436366E+03  d E =-.589040E-20
```

```
  FREE ENERGIE OF THE ION-ELECTRON SYSTEM (eV)
  ---------------------------------------------------
  free  energy   TOTEN  =      -704.36366340 eV

  energy  without entropy=     -704.36366340  energy(sigma->0) =     -704.36366340
 POSITION                                       TOTAL-FORCE (eV/Angst)
 -----------------------------------------------------------------------------------
      3.12808      0.21422    -10.96984         0.004164     -0.016252     -0.000063
      3.12808      6.02240    -10.96984         0.002570     -0.015796     -0.000728
     -0.95077      3.11831    -10.99609         0.003616     -0.015283     -0.000505
      1.05768      2.30982     -9.72083        -0.013117      0.003224      0.008844
      1.05768      8.11801     -9.72083        -0.013536      0.000988      0.009586
      5.13653      5.21391     -9.69458        -0.014296      0.003522      0.010085
      0.31657      1.15460    -11.88009         0.006134     -0.018744     -0.002913
      0.31657      6.96278    -11.88009         0.006792     -0.020706     -0.003861
      4.39541      4.05869    -11.85384         0.005477     -0.018139     -0.003868
     -2.84321      2.68987     -4.59715         0.355711      0.264044     -0.034530
      5.31448      8.49806     -4.54465         0.004382      0.004276      0.002237
      1.23563      5.59396     -4.57090        -0.022085      0.005926     -0.001345
     -3.42203      2.68987     -1.85430        -0.006506      0.024826      0.017036
     -3.42203      8.49806     -1.85430         0.002531      0.011842      0.002955
      0.65681      5.59396     -1.82805        -0.007766      0.014532     -0.004533
     -0.83476      3.49836     -3.32188         0.086282      0.107359      0.115777
     -4.91360      0.59427     -3.34813        -0.022962     -0.012189      0.010840
      3.24408      6.40245     -3.29563        -0.017002     -0.007063      0.008636
     -5.60843      0.21422     -8.27949        -0.003620     -0.019145     -0.000822
      2.54925      6.02240     -8.22699        -0.006673     -0.014453      0.000655
     -1.52959      3.11831     -8.25324        -0.002049     -0.005806     -0.001973
     -0.61053      1.74949     -0.94404        -0.004866      0.030564      0.004741
     -0.61053      7.55768     -0.94404        -0.007955      0.010818     -0.002806
     -4.68937      4.65358     -0.97029        -0.007816      0.025171      0.005267
      4.61964      8.11801     -9.47600         0.014074      0.000023     -0.010339
      0.54080      5.21391     -9.50225         0.013573      0.004822     -0.006747
     -3.53804      2.30982     -9.52850         0.012516      0.003426     -0.014993
     -0.54080      2.35413     -5.52453        -0.044645      0.211519      0.072429
     -0.54080      8.16232     -5.52453         0.002533     -0.025596     -0.001253
      3.53804      5.25822     -5.49828        -0.000462      0.002017      0.002974
     -2.79693      1.15460     -7.36924        -0.008707     -0.020504     -0.007579
      5.36075      6.96278     -7.31674        -0.002917     -0.029941      0.008055
      1.28191      4.05869     -7.34299        -0.007660     -0.008081      0.003514
      0.24685      0.54996     -7.29960         0.002868     -0.003824     -0.008205
      0.24685      6.35814     -7.29960        -0.010195      0.001358      0.009660
     -3.83200      3.45405     -7.32585         0.001935      0.020540     -0.012886
     -2.72721      0.54996    -11.94972         0.001344      0.006136      0.002489
      5.43048      6.35814    -11.89722         0.000367      0.004982      0.001409
      1.35164      3.45405    -11.92347         0.002778      0.009992      0.001168
     -5.65471      1.74949     -5.50740         0.000135      0.005082     -0.003189
      2.50298      7.55768     -5.45490         0.001252      0.005099      0.000218
     -1.57587      4.65359     -5.48115         0.009104      0.570459     -0.257014
     -5.72444      2.35413     -0.92691        -0.004221     -0.006400      0.000709
      2.43325      8.16232     -0.87441        -0.001984     -0.010655      0.004261
     -1.64560      5.25822     -0.90066         0.000557     -0.008583     -0.010188
     -1.35164      0.59427     -3.10331         0.028413     -0.010009      0.011685
     -1.35164      6.40245     -3.10331         0.012715     -0.013747     -0.028961
     -5.43048      3.49836     -3.12956        -0.001927      0.003226     -0.004495
     -1.43406      3.35545     -4.73701        -0.499772     -1.244993      0.082431
     -5.52139      0.43324     -4.76331        -0.013494      0.015876      0.000501
      2.63630      6.24143     -4.71081         0.007586      0.005977     -0.015519
      5.22743      8.27903     -8.06082         0.008840      0.027812      0.007606
      1.14859      5.37494     -8.08707         0.025444      0.003822     -0.003356
     -2.93026      2.47085     -8.11332         0.011896      0.000496      0.022591
     -0.74386      0.43324     -1.68813         0.001212     -0.015876     -0.022290
     -0.74386      6.24143     -1.68813         0.023632     -0.005314      0.028250
     -4.82270      3.33734     -1.71438         0.026756     -0.019773     -0.001054
      0.44990      2.47085    -11.13600        -0.015414      0.010183     -0.005010
      0.44990      8.27903    -11.13600        -0.014652      0.014253     -0.005247
      4.52875      5.37494    -11.10975        -0.013449      0.011724     -0.005821
     -1.69923      3.31451     -1.07612        -0.015271     -0.014344      0.006065
     -5.77807      0.41042     -1.10237        -0.009733     -0.005874     -0.011299
      2.37962      6.21860     -1.04987         0.001699     -0.003115     -0.004675
      0.94622      4.18027     -3.19947         0.039961     -0.004422      0.024474
     -3.13262      1.27617     -3.22572         0.021779      0.049097     -0.048523
     -3.13262      7.08436     -3.22572        -0.012248      0.014875      0.003301
      0.19322      2.49367     -7.47506        -0.011726     -0.003092      0.015459
      0.19322      8.30186     -7.47506        -0.003889      0.020313     -0.010645
      4.27206      5.39776     -7.44881        -0.019197      0.002944     -0.016965
     -0.48717      0.41042     -5.34907        -0.009298      0.030443      0.021088
     -0.48717      6.21860     -5.34907         0.040762      0.067906     -0.005519
     -4.56602      3.31451     -5.37532         0.056930     -0.034820      0.033052
      2.83866      7.43610     -9.59841         0.002551     -0.003305     -0.000935
     -1.24018      4.53201     -9.62466         0.002393      0.003119     -0.003583
      2.83866      1.62792     -9.59841         0.003630      0.000187      0.000349
      5.48411      8.30186    -11.72177         0.010308      0.010775      0.007147
      1.40527      5.39776    -11.74802         0.000978      0.006083      0.009508
     -2.67358      2.49367    -11.77427         0.002927      0.004189      0.007183
 -----------------------------------------------------------------------------------
    total drift:                                0.000053      0.000216     -0.000966
```

## Frequencies at the wave vectors that the supercell holds, in THz

(−0.333, 0.333, 0.333): 1.77 2.09 2.37 2.54 2.71 2.94 3.17 3.41 3.41 3.65 3.90 4.08 4.36 4.39 4.48 4.76 5.02 5.09 5.37 5.66 5.73 5.81 5.90 6.14 6.29 6.32 6.35 6.69 6.83 7.33 7.82 7.86 8.24 8.24 9.83 10.11 10.15 10.44 12.30 12.51 12.61 12.87 13.26 13.32 13.55 13.57 15.01 15.48 15.52 15.79 16.28 16.43 16.52 16.53 17.91 18.04 18.05 18.28 19.47 19.51 19.76 19.81 28.67 28.78 28.81 28.88 29.13 29.53 30.08 30.27 30.44 31.05 31.19 31.79 33.15 33.60 34.16 34.40

Further known sources of error: the phonons' missing dipole–dipole term.
